# Thermoelectric transport: Zn5SbSe4SCl3, polymorph S318

The nominal charges in Zn5SbSe4SCl3 are Zn +2, Sb +3, Se -2, S -2 and Cl -1.

Seebeck coefficient from the bands alone at 300 K, by net doping, for S318 with a gap of 2.79 eV, in μV/K (VASP, r²SCAN without spin–orbit coupling; BoltzTraP2; ± is the largest change with a tenth of the k-points left out)
| State | Carriers | 10¹⁸ per cm³ | 10¹⁹ | 10²⁰ | 10¹⁹, with the rate following the density of states |
| --- | --- | --- | --- | --- | --- |
| S318 | holes | +530 | +331 ± 1 | +136 | +325 |
| S318 | electrons | −408 | −220 ± 1 | −87 | −154 |

These values rest on the same fit of the bands as the carrier masses. The mesh wasn't refined round the holes' or electrons' valley, as it should have been, and near that edge the fit misjudges the band's rise at the held-out points. So their masses, and the values that rest on them, may be off by much more than their error bars.

A later run changed this polymorph's carrier masses. These Seebeck coefficients rest on the first bands, so they're less sure than their bars.

No power factor or zT
Neither is given for holes and electrons, since their scattering wasn't calculated.
